# Phonons of CrCl3 in DFT: NaCr3Cl8O

Calculated with VASP (r²SCAN+rVV10) and phonopy.

## The displacements

| Run | Atom | Displacement (Å) | Energy above the undisplaced cell (meV) | Restoring force over displacement (eV/Å²) | Electronic steps |
| --- | --- | --- | --- | --- | --- |
| 1 | Cl 1 | 0.0166 −0.0032 −0.0107 | 1.48 | 6.788 | 22 |
| 2 | Cl 1 | −0.0055 0.0160 −0.0107 | 1.15 | 5.040 | 22 |
| 3 | Cl 1 | 0.0111 0.0128 0.0107 | 1.83 | 7.929 | 22 |
| 4 | Cr 43 | 0.0166 −0.0032 −0.0107 | 2.96 | 14.156 | 20 |
| 5 | Cl 1 | −0.0166 0.0032 0.0107 | 1.43 | 6.556 | 22 |
| 6 | Cl 1 | 0.0055 −0.0160 0.0107 | 1.10 | 4.967 | 22 |
| 7 | Cl 1 | −0.0111 −0.0128 −0.0107 | 1.66 | 8.238 | 22 |
| 8 | Cr 43 | −0.0166 0.0032 0.0107 | 2.94 | 14.226 | 22 |

## The run that the report quotes

```
DAV:  16    -0.560382687072E+03   -0.15810E-03   -0.53563E-04 17912   0.171E-01    0.939E-02
DAV:  17    -0.560382744861E+03   -0.57789E-04   -0.23808E-04 17024   0.169E-01    0.478E-02
DAV:  18    -0.560382758256E+03   -0.13395E-04   -0.47465E-05 16936   0.341E-02    0.269E-02
DAV:  19    -0.560382726291E+03    0.31964E-04   -0.22844E-06  8864   0.203E-02    0.127E-02
DAV:  20    -0.560382729326E+03   -0.30344E-05   -0.20397E-06  7856   0.202E-02    0.596E-03
DAV:  21    -0.560382731640E+03   -0.23137E-05   -0.23316E-06  7544   0.130E-02    0.241E-03
DAV:  22    -0.560382732700E+03   -0.10606E-05   -0.14989E-06  6952   0.183E-02
   1 F= -.56038273E+03 E0= -.56038273E+03  d E =-.442801E-53  mag=    42.0001
```

```
  FREE ENERGIE OF THE ION-ELECTRON SYSTEM (eV)
  ---------------------------------------------------
  free  energy   TOTEN  =      -560.38273270 eV

  energy  without entropy=     -560.38273270  energy(sigma->0) =     -560.38273270
 POSITION                                       TOTAL-FORCE (eV/Angst)
 -----------------------------------------------------------------------------------
      1.93108      3.33772      1.33251        -0.037497     -0.001039     -0.004273
      4.91065      8.49849      1.33251        -0.004406     -0.002931     -0.000475
      1.93108      6.77824     -4.41106        -0.001669     -0.003814     -0.000594
      7.89022      6.77824     -4.41106        -0.002171     -0.003764      0.000911
     10.86979     11.93900     -4.41106        -0.003845     -0.001893     -0.000299
      4.91065     11.93900     -4.41106        -0.000602     -0.004259      0.000082
      4.91065      1.61747     -4.41106         0.001026     -0.005109      0.000072
      9.99327      3.34123     -1.33251         0.002506     -0.003343      0.001038
      7.01370      1.62097     -7.07609        -0.034406      0.000274     -0.007822
      1.05456      8.50199     -1.33251         0.000364     -0.004617      0.002617
      7.01370      8.50199     -1.33251         0.002958     -0.002598      0.001228
      4.03413      6.78174     -7.07609         0.001524     -0.004153      0.000077
      4.03413     13.66276     -1.33251         0.000538     -0.005476      0.002045
      4.03413      3.34123     -1.33251         0.004751     -0.002416      0.000866
      7.88415      0.09928     -4.41106        -0.029930     -0.023994      0.037086
     10.86372      5.26005     -4.41106        -0.003230      0.003160      0.000847
      4.90458     12.14107      1.33251        -0.002549      0.002865      0.001076
      4.90458      5.26005     -4.41106        -0.000861      0.003185     -0.000400
      7.88415     10.42082     -4.41106        -0.000437      0.004324     -0.000256
      1.92501     10.42082     -4.41106         0.002513      0.005279      0.000458
      7.88415      6.98031      1.33251        -0.000021      0.005884     -0.001561
      6.83566      8.59778     -7.07609        -0.004373      0.001245      0.000020
     12.79480      5.15726     -1.33251        -0.004032      0.003517      0.002605
      0.87652      5.15726     -1.33251        -0.042039     -0.020583      0.043458
      6.83566      5.15726     -1.33251        -0.002623      0.000835      0.000149
      9.81523     10.31803     -1.33251        -0.003792     -0.000482     -0.000590
      3.85609     10.31803     -1.33251        -0.004194      0.000757      0.000639
      0.87652      8.59778     -7.07609        -0.002218     -0.003475     -0.001201
      7.00763      1.82304     -1.33251         0.003288      0.002404     -0.000819
      9.98720      6.98381     -1.33251         0.006780      0.001389      0.000888
      7.00763      5.26355     -7.07609         0.003909      0.002600      0.001417
      4.02806      6.98381     -1.33251         0.001711      0.003276      0.001621
      7.00763     12.14458     -1.33251         0.003164      0.002936      0.000548
      9.98720     10.42432     -7.07609         0.001947      0.004292     -0.000025
      1.04849      1.82304     -1.33251        -0.028799      0.046367      0.049385
      8.06219      3.44401     -4.41106        -0.042293      0.038531      0.055027
     11.04176      8.60478     -4.41106         0.004024     -0.000023      0.000730
     -0.87652      8.60478     -4.41106         0.004834     -0.004257      0.000175
      5.08262      8.60478     -4.41106         0.003618     -0.000179     -0.001397
     11.04176      5.16427      1.33251         0.005460      0.002725      0.000481
      5.08262      5.16427      1.33251         0.005245     -0.001352     -0.001094
      2.10305      3.44401     -4.41106         0.005698     -0.000831     -0.001522
      8.92210      1.72346     -5.72997         0.241824     -0.049207     -0.143565
      2.97957      8.60128      0.00293        -0.003196      0.001003     -0.004437
      0.00000      6.88103     -5.74064        -0.003475      0.008618      0.001929
      5.95914      6.88103     -5.74064        -0.001492      0.000972     -0.008349
      8.93871     12.04179     -5.74064         0.005401     -0.003593      0.000340
      5.95914      3.44051      0.00293        -0.006042     -0.005929     -0.001603
      8.93871      8.60128      0.00293        -0.002579      0.005127     -0.001351
      5.95914     10.32153     -5.74651        -0.002144      0.004908      0.003899
     11.91828      6.88102     -0.00293        -0.021553     -0.017019     -0.006835
      8.93871      5.16076     -5.74651         0.023086      0.005316     -0.022489
      5.95914      6.88102     -0.00293        -0.000969     -0.000901      0.009695
      2.97957      5.16076     -5.74651        -0.007528     -0.003016      0.004212
      2.97957     12.04179     -0.00293         0.005176      0.005313     -0.004447
      2.97957      1.72025     -0.00293        -0.036381      0.013150     -0.010220
 -----------------------------------------------------------------------------------
    total drift:                                0.000470      0.001013     -0.001315
```

## Frequencies at the wave vectors that the supercell holds, in THz

(0.143, −0.286, −0.286): 1.80 2.15 2.95 3.18 3.58 4.18 4.19 4.51 4.82 5.50 5.85 6.21 7.28 7.52 7.72 7.96 8.80 8.87 8.95 9.42 9.85 10.60 10.88 11.01
